# Adsorption by DFT for S4: Sr2HSN

Its self-consistent runs, the preliminary ones and those for corrections included. Energies and band edges depend on the cutoff and k-points, and different programs and functionals share no zero. A gap that is reported also takes in k-points off these meshes
| Program | Functional | Cutoff (eV) | Cell | Å³/atom | k-points | Energy (eV) | Band edges on its mesh (eV) | Pressure (GPa) | Largest force (eV/Å) |
| --- | --- | --- | --- | --- | --- | --- | --- | --- | --- |
| Our DFT code | r2scan+rvv10 | 500 | Sr4N2H2S2 | 19.283 | 16 | −16840.87494 | 6.2545 9.1340 | −0.253 | 0.0370 |
| Our DFT code | r2scan+rvv10 | 500 | Sr4N2H2S2 | 19.202 | 16 | −16840.87727 | 6.3032 9.1576 | 0.007 | 0.0057 |
| Our DFT code | r2scan+rvv10 | 500 | Sr4N2H2S2 | 19.202 | 45 | −16840.87796 | 6.3032 9.1576 | 0.007 | 0.0064 |
| Our DFT code | r2scan+rvv10 | 500 | H6Sr12S6N6 | 49.113 | 4 | −50518.24380 | 0.3124 2.5651 | −0.615 | 0.0058 |
| Our DFT code | r2scan+rvv10 | 500 | H6Sr12S6N6O1 | 47.529 | 4 | −51085.81006 | 0.3552 2.6030 | −0.672 | 0.3710 |
| Our DFT code | r2scan+rvv10 (spin) | 500 | H6Sr12S6N6O1 | 47.529 | 4 | −51085.81006 | 0.3553 2.6029 | −0.672 | 0.3709 |
| Our DFT code | r2scan+rvv10 | 500 | H6Sr12S6N6O1 | 47.529 | 4 | −51085.69951 | 0.3926 2.5961 | −0.698 | 0.3924 |
| Our DFT code | r2scan+rvv10 (spin) | 500 | H6Sr12S6N6O1 | 47.529 | 4 | −51085.69951 | 0.3927 2.5961 | −0.698 | 0.3923 |
| Our DFT code | r2scan+rvv10 | 500 | H6Sr12S6N6O1 | 47.529 | 4 | −51085.66462 | 0.4563 2.5964 | −0.617 | 0.5859 |
| Our DFT code | r2scan+rvv10 (spin) | 500 | H6Sr12S6N6O1 | 47.529 | 4 | −51085.66462 | 0.4563 2.5963 | −0.617 | 0.5858 |
| Our DFT code | r2scan+rvv10 | 500 | H6Sr12S6N6O1 | 47.529 | 4 | −51085.33403 | 0.2150 2.5431 | −0.560 | 0.8640 |
| Our DFT code | r2scan+rvv10 (spin) | 500 | H6Sr12S6N6O1 | 47.529 | 4 | −51085.33403 | 0.2150 2.5430 | −0.560 | 0.8639 |
| Our DFT code | r2scan+rvv10 | 500 | H6Sr12S6N6O1 | 47.529 | 4 | −51084.95584 | 0.2926 2.5741 | −0.540 | 0.2381 |
| Our DFT code | r2scan+rvv10 (spin) | 500 | H6Sr12S6N6O1 | 47.529 | 4 | −51084.95584 | 0.2926 2.5741 | −0.540 | 0.2381 |
| Our DFT code | r2scan+rvv10 | 500 | H6Sr12S6N6O1 | 47.529 | 4 | −51085.81761 | 0.3771 2.6123 | −0.652 | 0.2065 |
| Our DFT code | r2scan+rvv10 | 500 | H6Sr12S6N6O1 | 47.529 | 4 | −51085.70744 | 0.4428 2.6021 | −0.656 | 0.2599 |
| Our DFT code | r2scan+rvv10 | 500 | H6Sr12S6N6O1 | 47.529 | 4 | −51085.71567 | 0.4585 2.5936 | −0.635 | 0.2874 |
| Our DFT code | r2scan+rvv10 | 500 | H6Sr12S6N6O1 | 47.529 | 4 | −51085.34306 | 0.2324 2.5608 | −0.540 | 0.8047 |
| Our DFT code | r2scan+rvv10 | 500 | H6Sr12S6N6O1 | 47.529 | 4 | −51084.95984 | 0.2864 2.5888 | −0.537 | 0.2800 |
| Our DFT code | r2scan+rvv10 | 500 | H6Sr12S6N6O1 | 47.529 | 8 | −51085.83258 | 0.3816 2.6117 | −0.656 | 0.2064 |
| Our DFT code | r2scan+rvv10 | 500 | H6Sr12S6N6 | 49.113 | 6 | −50518.26000 | 0.3111 2.5643 | −0.619 | 0.0085 |
| Our DFT code | r2scan+rvv10 | 500 | H6Sr12S6N6 | 49.113 | 4 | −50518.24343 | 0.3157 2.5629 | −0.614 | 0.0332 |
| Our DFT code | r2scan+rvv10 | 500 | H6Sr12S6N6 | 49.113 | 4 | −50518.24381 | 0.3124 2.5651 | −0.615 | 0.0058 |
| Our DFT code | r2scan+rvv10 (spin) | 500 | O1 | 1950.000 | 1 | −562.78599 | −7.8115 −5.3764 | −0.000 | 0.0000 |
| Our DFT code | r2scan+rvv10 | 500 | H6Sr12S6N6C1O1 | 46.044 | 4 | −51336.30560 | 0.4018 1.8103 | −0.617 | 0.2753 |
| Our DFT code | r2scan+rvv10 | 500 | H6Sr12S6N6C1O1 | 46.044 | 4 | −51336.35290 | 0.3295 1.9744 | −0.585 | 0.0423 |
| Our DFT code | r2scan+rvv10 | 500 | H6Sr12S6N6C1O1 | 46.044 | 8 | −51336.36830 | 0.3287 1.9740 | −0.589 | 0.0434 |
| Our DFT code | r2scan+rvv10 | 500 | O1H2 | 650.000 | 1 | −599.93116 | −7.5160 −0.2824 | 0.000 | 0.0190 |
| Our DFT code | r2scan+rvv10 | 500 | H2 | 975.000 | 1 | −31.80144 | −10.7585 0.1427 | 0.000 | 0.0074 |
| Our DFT code | r2scan+rvv10 | 500 | O1C1 | 975.000 | 1 | −817.71853 | −9.3263 −1.5214 | 0.000 | 0.0063 |

Further known sources of error: the slab's atoms that were held still.
